# Ordering by a cluster expansion and Monte Carlo: CaSm5Po4P3

DFT here is VASP in r²SCAN+rVV10.

## The cells

The lattice of CaSm5Po4P3 (F2), in its primitive cell (Å, degrees and fractional coordinates), with the shared sites' fillings P 0.429, Po 0.571; Ca 0.167, Sm 0.833
Cm; a 4.245, b 7.306, c 24.340, α 98.4, β 95.0, γ 90.0
P/Po 0.473 0.711 0.946
P/Po 0.618 0.187 0.236
P/Po 0.545 0.448 0.091
P/Po 0.903 0.463 0.806
P/Po 0.831 0.729 0.662
P/Po 0.190 0.416 0.381
P/Po 0.762 0.334 0.524
Ca/Sm 0.010 0.577 0.019
Ca/Sm 0.300 0.549 0.601
Ca/Sm 0.656 0.556 0.311
Ca/Sm 0.081 0.315 0.162
Ca/Sm 0.438 0.337 0.875
Ca/Sm 0.726 0.628 0.452
P/Po 0.974 0.205 0.948
P/Po 0.119 0.681 0.237
P/Po 0.046 0.942 0.092
P/Po 0.401 0.973 0.803
P/Po 0.331 0.232 0.661
P/Po 0.690 0.930 0.381
P/Po 0.259 0.810 0.518
Ca/Sm 0.511 0.080 0.021
Ca/Sm 0.862 0.096 0.723
Ca/Sm 0.154 0.053 0.307
Ca/Sm 0.582 0.811 0.165
Ca/Sm 0.935 0.833 0.870
Ca/Sm 0.230 0.118 0.459

The last line of VASP's OSZICAR on the fine mesh, in eV for the primitive cell
O1, 26 atoms: 1 F= -.88086244E+03 E0= -.88084628E+03  d E =-.323086E-01
O2, 26 atoms: 1 F= -.88066150E+03 E0= -.88064687E+03  d E =-.292589E-01
O3, 26 atoms: 1 F= -.88057797E+03 E0= -.88056432E+03  d E =-.273112E-01
O4, 26 atoms: 1 F= -.88037753E+03 E0= -.88036169E+03  d E =-.316714E-01
O5, 26 atoms: 1 F= -.88012793E+03 E0= -.88011362E+03  d E =-.286035E-01
O6, 26 atoms: 1 F= -.88011708E+03 E0= -.88010627E+03  d E =-.216257E-01
O7, 26 atoms: 1 F= -.87981216E+03 E0= -.87979046E+03  d E =-.433971E-01
O8, 26 atoms: 1 F= -.87974077E+03 E0= -.87972644E+03  d E =-.286597E-01
O9, 26 atoms: 1 F= -.87960477E+03 E0= -.87959150E+03  d E =-.265478E-01
O10, 26 atoms: 1 F= -.87956612E+03 E0= -.87955124E+03  d E =-.297598E-01
O11, 26 atoms: 1 F= -.87938558E+03 E0= -.87937373E+03  d E =-.237151E-01
O12, 26 atoms: 1 F= -.87918235E+03 E0= -.87916237E+03  d E =-.399645E-01
O13, 26 atoms: 1 F= -.87905343E+03 E0= -.87904365E+03  d E =-.195609E-01
O14, 26 atoms: 1 F= -.87905250E+03 E0= -.87903639E+03  d E =-.322128E-01
O15, 26 atoms: 1 F= -.87900959E+03 E0= -.87899246E+03  d E =-.342532E-01
O16, 26 atoms: 1 F= -.87887960E+03 E0= -.87886550E+03  d E =-.282064E-01
O17, 26 atoms: 1 F= -.87864154E+03 E0= -.87863069E+03  d E =-.217041E-01
O18, 26 atoms: 1 F= -.87858764E+03 E0= -.87856528E+03  d E =-.447185E-01
O19, 26 atoms: 1 F= -.87857678E+03 E0= -.87856056E+03  d E =-.324464E-01
O20, 26 atoms: 1 F= -.87855592E+03 E0= -.87853531E+03  d E =-.412124E-01
O21, 26 atoms: 1 F= -.87854475E+03 E0= -.87853315E+03  d E =-.231988E-01
O22, 26 atoms: 1 F= -.87851119E+03 E0= -.87848711E+03  d E =-.481619E-01
O23, 26 atoms: 1 F= -.87847039E+03 E0= -.87844969E+03  d E =-.413986E-01
O24, 26 atoms: 1 F= -.87785971E+03 E0= -.87782802E+03  d E =-.633763E-01
O25, 26 atoms: 1 F= -.87782257E+03 E0= -.87780292E+03  d E =-.393007E-01
O26, 26 atoms: 1 F= -.87733270E+03 E0= -.87730518E+03  d E =-.550379E-01
O27, 26 atoms: 1 F= -.87677947E+03 E0= -.87676334E+03  d E =-.322611E-01
O28, 26 atoms: 1 F= -.87652020E+03 E0= -.87649882E+03  d E =-.427722E-01
O29, 26 atoms: 1 F= -.87652417E+03 E0= -.87649295E+03  d E =-.624479E-01

Orderings in DFT, in meV per atom from the lowest. Those without an earlier name are named O with their rank
| Ordering | Atoms | Space group | Volume (Å³/atom) | Gap in r²SCAN+rVV10 (eV) | DFT | Predicted with it left out |
| --- | --- | --- | --- | --- | --- | --- |
| O1 | 26 | P1 | 30.82 | 0.000 | 0.00 | 32.51 |
| O2 | 26 | P1 | 30.92 | 0.000 | 7.67 | 49.19 |
| O3 | 26 | Cm | 30.74 | 0.000 | 10.84 | −14.57 |
| O4 | 26 | P1 | 30.80 | 0.000 | 18.64 | 68.28 |
| O5 | 26 | Cm | 30.89 | 0.000 | 28.18 | 22.66 |
| O6 | 26 | P1 | 30.82 | 0.000 | 28.46 | 31.71 |
| O7 | 26 | P1 | 30.88 | 0.000 | 40.61 | 91.35 |
| O8 | 26 | Cm | 31.32 | 0.000 | 43.07 | 46.71 |
| O9 | 26 | P1 | 31.00 | 0.000 | 48.26 | 47.13 |
| O10 | 26 | Cm | 31.37 | 0.000 | 49.81 | 45.15 |
| O11 | 26 | Cm | 31.31 | 0.000 | 56.64 | 70.63 |
| O12 | 26 | P1 | 30.72 | 0.000 | 64.77 | 104.78 |
| O13 | 26 | Cm | 31.51 | 0.000 | 69.33 | 45.07 |
| O14 | 26 | Cm | 31.23 | 0.000 | 69.61 | 91.67 |
| O15 | 26 | Cm | 31.15 | 0.000 | 71.30 | 85.51 |
| O16 | 26 | Cm | 31.11 | 0.000 | 76.18 | 59.02 |
| O17 | 26 | Cm | 31.51 | 0.000 | 85.22 | 69.24 |
| O18 | 26 | Cm | 30.96 | 0.000 | 87.73 | 94.66 |
| O19 | 26 | P1 | 30.95 | 0.000 | 87.91 | 85.89 |
| O20 | 26 | P1 | 31.06 | 0.000 | 88.88 | 78.66 |
| O21 | 26 | P1 | 31.65 | 0.000 | 88.97 | 99.72 |
| O22 | 26 | Cm | 31.44 | 0.000 | 90.74 | 99.59 |
| O23 | 26 | Cm | 30.89 | 0.000 | 92.18 | 76.75 |
| O24 | 26 | P1 | 30.92 | 0.000 | 116.09 | 81.21 |
| O25 | 26 | Cm | 30.60 | 0.000 | 117.05 | 114.50 |
| O26 | 26 | P1 | 31.20 | 0.000 | 136.20 | 102.34 |
| O27 | 26 | P1 | 30.58 | 0.000 | 157.04 | 86.47 |
| O28 | 26 | Cm | 31.78 | 0.000 | 167.21 | 142.70 |
| O29 | 26 | P1 | 31.72 | 0.000 | 167.44 | 164.90 |

## The lowest new orderings as DFT relaxed them

O1: a 4.238, b 7.414, c 25.845, α 98.4, β 94.2, γ 90.0
Po 0.510 0.281 0.044
P 0.386 0.811 0.772
P 0.445 0.539 0.901
Po 0.079 0.521 0.200
Po 0.187 0.309 0.335
Po 0.822 0.573 0.630
P 0.259 0.668 0.492
Sm 0.971 0.402 0.959
Ca 0.724 0.527 0.414
Sm 0.360 0.449 0.715
Sm 0.916 0.680 0.838
Sm 0.545 0.665 0.126
Sm 0.284 0.372 0.543
Po 0.008 0.780 0.042
P 0.886 0.311 0.772
P 0.944 0.047 0.900
P 0.574 0.014 0.183
Po 0.642 0.813 0.334
Po 0.322 0.076 0.630
Po 0.751 0.153 0.471
Ca 0.471 0.908 0.960
Sm 0.107 0.945 0.258
Sm 0.860 0.949 0.714
Sm 0.416 0.175 0.837
Sm 0.048 0.148 0.127
Sm 0.783 0.855 0.543
Energy 0.00 meV per atom.

O2: a 4.255, b 7.405, c 25.774, α 96.7, β 94.7, γ 90.0
Po 0.517 0.267 0.042
P 0.384 0.824 0.772
P 0.446 0.545 0.899
Po 0.095 0.490 0.198
Po 0.165 0.264 0.332
P 0.815 0.608 0.634
Po 0.238 0.715 0.479
Ca 0.976 0.398 0.958
Ca 0.701 0.472 0.404
Sm 0.352 0.483 0.709
Sm 0.915 0.676 0.835
Sm 0.558 0.641 0.125
Sm 0.280 0.428 0.563
Po 0.016 0.763 0.040
P 0.882 0.323 0.768
P 0.946 0.038 0.899
P 0.586 0.985 0.180
Po 0.663 0.796 0.335
Po 0.315 0.101 0.634
Po 0.744 0.201 0.491
Sm 0.475 0.898 0.956
Sm 0.123 0.909 0.255
Sm 0.854 0.950 0.713
Sm 0.415 0.189 0.835
Sm 0.058 0.125 0.124
Sm 0.778 0.881 0.559
Energy 7.67 meV per atom.

O3: a 4.294, b 7.410, c 25.448, α 97.9, β 94.8, γ 90.0
P 0.517 0.276 0.038
P 0.383 0.826 0.772
P 0.451 0.546 0.908
Po 0.091 0.497 0.186
Po 0.154 0.293 0.316
P 0.813 0.597 0.632
Po 0.234 0.694 0.476
Sm 0.986 0.427 0.977
Sm 0.694 0.444 0.394
Sm 0.351 0.487 0.708
Ca 0.917 0.662 0.839
Sm 0.552 0.627 0.108
Sm 0.277 0.411 0.560
P 0.019 0.772 0.043
P 0.880 0.321 0.766
Po 0.950 0.044 0.904
Po 0.591 0.014 0.186
Po 0.673 0.826 0.351
Po 0.313 0.090 0.633
Po 0.741 0.183 0.487
Sm 0.489 0.899 0.983
Sm 0.129 0.864 0.264
Sm 0.854 0.943 0.715
Sm 0.414 0.221 0.834
Ca 0.049 0.141 0.103
Sm 0.775 0.867 0.558
Energy 10.84 meV per atom.

O4: a 4.239, b 7.516, c 25.506, α 98.5, β 94.9, γ 90.0
Po 0.522 0.275 0.045
P 0.381 0.814 0.770
P 0.450 0.546 0.903
Po 0.098 0.514 0.192
Po 0.155 0.299 0.326
Po 0.809 0.586 0.629
Po 0.237 0.695 0.486
Sm 0.984 0.444 0.971
Sm 0.695 0.483 0.405
Sm 0.349 0.436 0.706
Sm 0.914 0.667 0.833
Sm 0.561 0.671 0.119
Ca 0.269 0.362 0.551
P 0.022 0.770 0.043
P 0.881 0.316 0.769
Po 0.952 0.044 0.907
P 0.593 0.996 0.184
Po 0.670 0.800 0.336
P 0.312 0.084 0.635
Po 0.729 0.161 0.473
Sm 0.490 0.876 0.981
Sm 0.127 0.919 0.250
Sm 0.850 0.961 0.708
Sm 0.413 0.194 0.831
Ca 0.063 0.127 0.124
Sm 0.775 0.929 0.562
Energy 18.64 meV per atom.

O5: a 4.308, b 7.370, c 25.605, α 97.4, β 94.8, γ 90.0
P 0.520 0.281 0.047
P 0.380 0.825 0.763
Po 0.451 0.554 0.905
Po 0.094 0.507 0.191
Po 0.158 0.298 0.322
Po 0.811 0.586 0.626
Po 0.235 0.682 0.476
Sm 0.993 0.429 0.991
Sm 0.701 0.406 0.409
Ca 0.348 0.439 0.700
Sm 0.908 0.683 0.820
Ca 0.555 0.649 0.116
Sm 0.271 0.351 0.547
P 0.020 0.789 0.046
P 0.881 0.318 0.766
Po 0.949 0.053 0.906
Po 0.592 0.027 0.193
Po 0.674 0.812 0.355
P 0.310 0.076 0.625
P 0.743 0.192 0.491
Sm 0.492 0.924 0.991
Sm 0.133 0.869 0.272
Sm 0.846 0.977 0.695
Sm 0.409 0.179 0.823
Sm 0.054 0.152 0.114
Sm 0.772 0.912 0.550
Energy 28.18 meV per atom.

O6: a 4.280, b 7.421, c 25.584, α 98.2, β 94.8, γ 90.1
P 0.518 0.285 0.041
P 0.384 0.805 0.773
P 0.451 0.556 0.908
Po 0.094 0.509 0.194
Po 0.157 0.308 0.322
P 0.811 0.575 0.627
Po 0.238 0.682 0.483
Sm 0.981 0.403 0.966
Sm 0.699 0.455 0.405
Sm 0.346 0.481 0.696
Sm 0.917 0.700 0.839
Sm 0.556 0.628 0.116
Sm 0.277 0.367 0.559
Po 0.019 0.781 0.042
Po 0.882 0.314 0.768
P 0.951 0.049 0.907
Po 0.589 0.027 0.185
Po 0.670 0.815 0.349
P 0.312 0.084 0.628
Po 0.737 0.157 0.481
Sm 0.480 0.928 0.965
Sm 0.131 0.900 0.271
Ca 0.850 0.929 0.703
Ca 0.419 0.169 0.841
Sm 0.050 0.173 0.105
Sm 0.782 0.890 0.568
Energy 28.46 meV per atom.

O7: a 4.292, b 7.436, c 25.724, α 101.0, β 94.7, γ 89.9
P 0.522 0.323 0.053
P 0.382 0.803 0.769
Po 0.451 0.562 0.910
Po 0.093 0.574 0.197
P 0.169 0.315 0.335
Po 0.811 0.538 0.622
P 0.239 0.611 0.480
Sm 0.993 0.453 0.994
Sm 0.700 0.440 0.399
Ca 0.350 0.423 0.702
Sm 0.909 0.673 0.824
Sm 0.555 0.700 0.120
Sm 0.269 0.329 0.535
P 0.022 0.824 0.053
P 0.883 0.303 0.770
Po 0.952 0.062 0.910
Po 0.593 0.097 0.197
Po 0.660 0.773 0.336
Po 0.307 0.039 0.620
Po 0.735 0.098 0.463
Sm 0.493 0.951 0.994
Sm 0.133 0.974 0.279
Ca 0.848 0.928 0.701
Sm 0.410 0.172 0.825
Sm 0.053 0.202 0.117
Sm 0.766 0.803 0.535
Energy 40.61 meV per atom.

O8: a 4.315, b 7.532, c 25.312, α 96.5, β 94.9, γ 90.0
Po 0.521 0.263 0.048
P 0.382 0.831 0.770
P 0.452 0.550 0.910
Po 0.093 0.480 0.191
Po 0.160 0.253 0.324
Po 0.809 0.617 0.623
Po 0.231 0.719 0.467
Sm 0.982 0.425 0.970
Sm 0.695 0.429 0.397
Sm 0.351 0.503 0.708
Ca 0.921 0.717 0.849
Sm 0.555 0.648 0.115
Sm 0.266 0.398 0.538
P 0.020 0.763 0.046
Po 0.886 0.335 0.777
P 0.955 0.049 0.917
P 0.589 0.971 0.182
Po 0.665 0.768 0.334
Po 0.311 0.111 0.628
P 0.741 0.230 0.489
Sm 0.485 0.886 0.976
Sm 0.124 0.869 0.253
Sm 0.853 0.956 0.713
Ca 0.425 0.170 0.855
Sm 0.059 0.095 0.123
Sm 0.766 0.935 0.538
Energy 43.07 meV per atom.

O9: a 4.261, b 7.417, c 25.823, α 97.6, β 94.8, γ 89.9
Po 0.522 0.271 0.048
Po 0.382 0.821 0.770
P 0.453 0.554 0.910
Po 0.095 0.495 0.192
Po 0.158 0.278 0.325
P 0.807 0.591 0.625
Po 0.235 0.700 0.477
Sm 0.985 0.434 0.974
Sm 0.695 0.472 0.397
Sm 0.340 0.450 0.689
Sm 0.926 0.712 0.856
Sm 0.556 0.660 0.115
Sm 0.271 0.391 0.553
P 0.023 0.768 0.049
Po 0.883 0.324 0.770
P 0.955 0.053 0.914
P 0.590 0.991 0.183
Po 0.668 0.799 0.334
P 0.308 0.089 0.625
Po 0.732 0.178 0.478
Ca 0.487 0.898 0.979
Sm 0.126 0.896 0.252
Sm 0.841 0.953 0.690
Ca 0.425 0.188 0.856
Sm 0.060 0.109 0.123
Sm 0.774 0.895 0.557
Energy 48.26 meV per atom.

O10: a 4.310, b 7.369, c 26.117, α 99.4, β 94.7, γ 90.0
Po 0.518 0.313 0.044
Po 0.383 0.820 0.771
P 0.451 0.571 0.909
P 0.080 0.561 0.166
Po 0.164 0.218 0.332
P 0.810 0.574 0.625
Po 0.237 0.659 0.478
Ca 0.984 0.463 0.974
Sm 0.698 0.425 0.400
Ca 0.343 0.438 0.691
Sm 0.924 0.704 0.853
Sm 0.554 0.702 0.115
Sm 0.277 0.364 0.559
P 0.020 0.828 0.045
Po 0.884 0.318 0.772
P 0.953 0.064 0.912
Po 0.596 0.078 0.200
Po 0.661 0.734 0.331
P 0.311 0.060 0.625
Po 0.739 0.146 0.481
Sm 0.487 0.917 0.980
Sm 0.123 0.821 0.254
Sm 0.842 0.934 0.689
Sm 0.426 0.199 0.856
Sm 0.057 0.196 0.122
Sm 0.777 0.862 0.557
Energy 49.81 meV per atom.

O11: a 4.340, b 7.488, c 25.432, α 98.6, β 94.9, γ 90.0
P 0.522 0.292 0.050
Po 0.378 0.825 0.761
Po 0.454 0.565 0.914
P 0.086 0.525 0.178
Po 0.160 0.244 0.326
Po 0.811 0.599 0.628
Po 0.234 0.677 0.474
Sm 0.990 0.384 0.985
Sm 0.701 0.394 0.407
Ca 0.348 0.428 0.702
Sm 0.917 0.698 0.838
Sm 0.559 0.637 0.124
Sm 0.271 0.357 0.548
Po 0.019 0.794 0.045
P 0.883 0.330 0.772
P 0.948 0.065 0.902
Po 0.595 0.033 0.196
Po 0.669 0.752 0.344
P 0.309 0.084 0.623
P 0.743 0.195 0.493
Ca 0.483 0.965 0.973
Sm 0.128 0.818 0.262
Sm 0.844 0.014 0.692
Sm 0.416 0.196 0.838
Sm 0.058 0.188 0.121
Sm 0.771 0.910 0.546
Energy 56.64 meV per atom.

O12: a 4.288, b 7.541, c 24.950, α 96.5, β 94.8, γ 90.0
Po 0.522 0.257 0.056
Po 0.383 0.825 0.768
P 0.453 0.539 0.916
Po 0.090 0.473 0.198
Po 0.165 0.290 0.317
Po 0.809 0.598 0.618
Po 0.237 0.712 0.470
Sm 0.985 0.423 0.980
Sm 0.694 0.537 0.380
Ca 0.346 0.442 0.694
Ca 0.924 0.695 0.855
Sm 0.554 0.647 0.124
Sm 0.270 0.377 0.537
P 0.019 0.758 0.051
Po 0.885 0.328 0.775
P 0.955 0.047 0.918
P 0.588 0.966 0.190
P 0.660 0.840 0.337
P 0.309 0.096 0.618
Po 0.732 0.192 0.458
Sm 0.486 0.881 0.983
Sm 0.127 0.864 0.269
Sm 0.844 0.988 0.690
Sm 0.426 0.181 0.860
Sm 0.059 0.084 0.133
Sm 0.774 0.930 0.545
Energy 64.77 meV per atom.

O13: a 4.358, b 7.453, c 25.424, α 95.4, β 94.9, γ 89.9
Po 0.519 0.262 0.042
P 0.382 0.850 0.770
P 0.449 0.546 0.903
Po 0.097 0.469 0.199
Po 0.169 0.212 0.343
Po 0.811 0.628 0.627
Po 0.230 0.743 0.466
Sm 0.976 0.402 0.957
Sm 0.699 0.446 0.402
Ca 0.353 0.489 0.711
Ca 0.913 0.691 0.832
Sm 0.560 0.622 0.126
Sm 0.270 0.424 0.543
Po 0.018 0.761 0.043
P 0.883 0.329 0.772
P 0.948 0.051 0.903
Po 0.597 0.991 0.198
P 0.664 0.709 0.333
Po 0.309 0.121 0.627
P 0.746 0.254 0.494
Sm 0.475 0.898 0.956
Sm 0.140 0.828 0.286
Sm 0.853 0.983 0.712
Sm 0.413 0.195 0.832
Sm 0.059 0.123 0.122
Sm 0.766 0.945 0.541
Energy 69.33 meV per atom.

O14: a 4.341, b 7.471, c 25.328, α 97.2, β 94.9, γ 90.0
P 0.524 0.285 0.053
P 0.379 0.829 0.764
Po 0.452 0.551 0.909
P 0.091 0.504 0.187
Po 0.161 0.239 0.326
P 0.810 0.605 0.625
Po 0.232 0.713 0.468
Sm 0.993 0.401 0.992
Sm 0.692 0.472 0.388
Sm 0.347 0.486 0.700
Ca 0.910 0.677 0.826
Sm 0.564 0.619 0.134
Sm 0.272 0.424 0.551
Po 0.025 0.786 0.054
P 0.877 0.322 0.760
Po 0.948 0.053 0.903
Po 0.597 0.012 0.200
P 0.666 0.766 0.337
Po 0.310 0.100 0.625
Po 0.736 0.199 0.480
Ca 0.490 0.940 0.984
Sm 0.134 0.795 0.274
Sm 0.848 0.943 0.703
Sm 0.408 0.193 0.821
Sm 0.062 0.177 0.129
Sm 0.772 0.878 0.549
Energy 69.61 meV per atom.

O15: a 4.249, b 7.462, c 25.788, α 96.2, β 94.7, γ 90.0
Po 0.521 0.262 0.046
Po 0.380 0.830 0.765
P 0.448 0.539 0.902
Po 0.100 0.480 0.207
Po 0.169 0.227 0.344
P 0.812 0.620 0.630
Po 0.233 0.731 0.473
Sm 0.980 0.420 0.966
Sm 0.704 0.436 0.415
Sm 0.343 0.461 0.691
Sm 0.915 0.648 0.836
Ca 0.563 0.630 0.131
Sm 0.274 0.422 0.554
Po 0.022 0.762 0.049
P 0.878 0.330 0.761
Po 0.947 0.042 0.900
P 0.591 0.981 0.187
Po 0.664 0.739 0.334
P 0.309 0.113 0.624
P 0.748 0.245 0.501
Ca 0.483 0.884 0.972
Sm 0.126 0.893 0.258
Sm 0.841 0.982 0.687
Sm 0.410 0.222 0.826
Sm 0.065 0.127 0.133
Sm 0.772 0.945 0.550
Energy 71.30 meV per atom.

O16: a 4.320, b 7.428, c 25.683, α 99.9, β 94.8, γ 90.0
P 0.521 0.304 0.048
Po 0.381 0.814 0.766
Po 0.455 0.570 0.915
P 0.080 0.540 0.168
Po 0.160 0.250 0.325
Po 0.813 0.571 0.630
Po 0.239 0.665 0.482
Sm 0.993 0.425 0.991
Sm 0.697 0.444 0.399
Sm 0.351 0.407 0.706
Sm 0.919 0.707 0.844
Sm 0.553 0.671 0.113
Ca 0.273 0.344 0.550
P 0.019 0.801 0.045
P 0.884 0.321 0.773
P 0.950 0.067 0.905
Po 0.594 0.061 0.194
Po 0.664 0.769 0.335
P 0.313 0.069 0.630
Po 0.734 0.140 0.473
Ca 0.489 0.954 0.985
Sm 0.122 0.824 0.251
Sm 0.846 0.984 0.698
Sm 0.420 0.189 0.844
Sm 0.054 0.182 0.114
Sm 0.776 0.895 0.555
Energy 76.18 meV per atom.

## Every temperature

Canonical Monte Carlo (mchammer), cooling 16 boxes of 6×6×2 cells with 1872 shared sites, for about 250 kept sweeps at each temperature. Energies are from the lowest ordering in DFT, and ± is the standard error over the boxes. Vibrations are left out. The random limit, as the mean of 60 random fillings of one box, has 118.99 meV per atom (its height over that ordering's fitted energy varies by ± 21.42 over refits), and an entropy of 0.5757 k per atom, from which the rest is integrated. Its error grows on cooling, and can take it below zero
| T (K) | Energy (meV/atom) | Heat capacity (k per shared site) | Entropy (k/atom) | Free energy (meV/atom) |
| --- | --- | --- | --- | --- |
| 40000 | 102.91 ± 0.06 | 0.005 ± 0.000 | 0.5733 | −1873.35 |
| 16000 | 80.90 ± 0.10 | 0.026 ± 0.001 | 0.5622 | −694.19 |
| 9000 | 57.33 ± 0.15 | 0.063 ± 0.001 | 0.5384 | −360.25 |
| 6000 | 35.39 ± 0.10 | 0.112 ± 0.003 | 0.5031 | −224.71 |
| 4000 | 11.68 ± 0.08 | 0.169 ± 0.006 | 0.4457 | −141.96 |
| 3104 | −2.75 ± 0.04 | 0.199 ± 0.004 | 0.3978 | −109.16 |
| 3000 | −4.60 ± 0.04 | 0.204 ± 0.003 | 0.3908 | −105.63 |
| 2866 | −6.96 ± 0.03 | 0.206 ± 0.003 | 0.3814 | −101.17 |
| 2746 | −9.10 ± 0.04 | 0.206 ± 0.002 | 0.3726 | −97.27 |
| 2627 | −11.21 ± 0.02 | 0.210 ± 0.003 | 0.3635 | −93.49 |
| 2507 | −13.40 ± 0.03 | 0.209 ± 0.003 | 0.3536 | −89.78 |
| 2400 | −15.44 ± 0.03 | 0.207 ± 0.002 | 0.3439 | −86.57 |
| 2269 | −17.81 ± 0.03 | 0.211 ± 0.003 | 0.3321 | −82.75 |
| 2149 | −20.02 ± 0.02 | 0.213 ± 0.003 | 0.3205 | −79.37 |
| 2000 | −22.63 ± 0.03 | 0.204 ± 0.004 | 0.3059 | −75.35 |
| 1910 | −24.25 ± 0.03 | 0.203 ± 0.003 | 0.2962 | −73.01 |
| 1700 | −27.84 ± 0.04 | 0.192 ± 0.007 | 0.2731 | −67.85 |
| 1450 | −31.94 ± 0.03 | 0.172 ± 0.008 | 0.2427 | −62.27 |
| 1200 | −35.98 ± 0.05 | 0.181 ± 0.007 | 0.2070 | −57.39 |
| 1050 | −38.34 ± 0.05 | 0.166 ± 0.006 | 0.1826 | −54.86 |
| 900 | −40.52 ± 0.05 | 0.137 ± 0.004 | 0.1565 | −52.65 |
| 780 | −42.33 ± 0.05 | 0.136 ± 0.005 | 0.1313 | −51.16 |
| 680 | −43.62 ± 0.06 | 0.120 ± 0.007 | 0.1108 | −50.11 |
| 600 | −44.58 ± 0.05 | 0.096 ± 0.006 | 0.0932 | −49.40 |
| 520 | −45.30 ± 0.05 | 0.082 ± 0.006 | 0.0783 | −48.81 |
| 450 | −45.90 ± 0.05 | 0.059 ± 0.004 | 0.0639 | −48.37 |
| 390 | −46.28 ± 0.05 | 0.050 ± 0.004 | 0.0532 | −48.07 |
| 340 | −46.54 ± 0.03 | 0.034 ± 0.002 | 0.0448 | −47.86 |
| 300 | −46.72 ± 0.03 | 0.029 ± 0.004 | 0.0383 | −47.71 |
| 260 | −46.87 ± 0.02 | 0.020 ± 0.002 | 0.0322 | −47.59 |
| 225 | −46.93 ± 0.02 | 0.013 ± 0.002 | 0.0291 | −47.50 |
| 195 | −46.98 ± 0.01 | 0.009 ± 0.002 | 0.0264 | −47.43 |
| 170 | −47.01 ± 0.02 | 0.004 ± 0.001 | 0.0249 | −47.37 |
| 145 | −47.01 ± 0.02 | 0.001 ± 0.000 | 0.0243 | −47.32 |
| 125 | −47.01 ± 0.01 | 0.002 ± 0.001 | 0.0243 | −47.28 |
| 105 | −47.01 ± 0.02 | 0.001 ± 0.000 | 0.0242 | −47.23 |
| 90 | −47.02 ± 0.02 | 0.000 ± 0.000 | 0.0241 | −47.20 |
| 75 | −47.02 ± 0.02 | 0.000 ± 0.000 | 0.0240 | −47.17 |
| 62 | −47.02 ± 0.02 | 0.000 ± 0.000 | 0.0240 | −47.14 |
| 50 | −47.02 ± 0.02 | 0.000 ± 0.000 | 0.0240 | −47.12 |
| 40 | −47.02 ± 0.02 | 0.000 ± 0.000 | 0.0240 | −47.10 |

Order of P/Po in those boxes. α is the Warren–Cowley parameter of a shell, with its number of neighbours: negative where unlike neighbours are commoner than by chance. The strongest wave's share of the occupations' variance, and the correlation beyond a quarter of the box along each axis (a root mean square), are near 0 without long-range order. Both leave out the order that comes from each element's preference for kinds of site, which the next table has, so they are also 0 in a crystal that is fully ordered in that way
| T (K) | α at 4.22 Å (12) | α at 5.97 Å (6) | α at 6.81 Å (0.571) | α at 7.32 Å (22.3) | α at 8.02 Å (3.43) | Strongest wave | Far along a | Far along b | Far along c |
| --- | --- | --- | --- | --- | --- | --- | --- | --- | --- |
| 40000 | 0.005 | 0.004 | 0.000 | 0.002 | 0.004 | 0.045 | 0.04 | 0.03 | 0.04 |
| 16000 | 0.030 | 0.021 | 0.002 | 0.019 | 0.005 | 0.044 | 0.03 | 0.03 | 0.03 |
| 9000 | 0.087 | 0.066 | 0.003 | 0.057 | 0.001 | 0.040 | 0.03 | 0.03 | 0.03 |
| 6000 | 0.169 | 0.128 | −0.009 | 0.112 | −0.008 | 0.036 | 0.03 | 0.03 | 0.03 |
| 4000 | 0.286 | 0.216 | −0.029 | 0.190 | −0.026 | 0.030 | 0.02 | 0.02 | 0.02 |
| 3104 | 0.371 | 0.277 | −0.044 | 0.245 | −0.039 | 0.026 | 0.02 | 0.02 | 0.02 |
| 3000 | 0.384 | 0.286 | −0.046 | 0.253 | −0.042 | 0.025 | 0.02 | 0.02 | 0.02 |
| 2866 | 0.398 | 0.297 | −0.050 | 0.263 | −0.045 | 0.024 | 0.02 | 0.02 | 0.02 |
| 2746 | 0.412 | 0.306 | −0.051 | 0.272 | −0.047 | 0.024 | 0.02 | 0.02 | 0.02 |
| 2627 | 0.426 | 0.316 | −0.052 | 0.281 | −0.047 | 0.023 | 0.02 | 0.02 | 0.02 |
| 2507 | 0.441 | 0.326 | −0.054 | 0.290 | −0.049 | 0.022 | 0.02 | 0.02 | 0.02 |
| 2400 | 0.455 | 0.335 | −0.055 | 0.299 | −0.052 | 0.022 | 0.02 | 0.02 | 0.02 |
| 2269 | 0.470 | 0.345 | −0.056 | 0.309 | −0.053 | 0.021 | 0.02 | 0.02 | 0.02 |
| 2149 | 0.485 | 0.355 | −0.057 | 0.318 | −0.055 | 0.020 | 0.02 | 0.02 | 0.02 |
| 2000 | 0.502 | 0.365 | −0.058 | 0.329 | −0.056 | 0.020 | 0.02 | 0.02 | 0.02 |
| 1910 | 0.514 | 0.372 | −0.058 | 0.336 | −0.056 | 0.019 | 0.02 | 0.02 | 0.02 |
| 1700 | 0.536 | 0.385 | −0.060 | 0.349 | −0.058 | 0.019 | 0.02 | 0.02 | 0.02 |
| 1450 | 0.562 | 0.399 | −0.057 | 0.365 | −0.056 | 0.019 | 0.02 | 0.02 | 0.02 |
| 1200 | 0.581 | 0.409 | −0.051 | 0.375 | −0.050 | 0.021 | 0.02 | 0.02 | 0.02 |
| 1050 | 0.589 | 0.413 | −0.047 | 0.379 | −0.047 | 0.025 | 0.03 | 0.02 | 0.02 |
| 900 | 0.596 | 0.415 | −0.041 | 0.382 | −0.041 | 0.029 | 0.05 | 0.02 | 0.03 |
| 780 | 0.596 | 0.416 | −0.036 | 0.381 | −0.036 | 0.033 | 0.06 | 0.02 | 0.02 |
| 680 | 0.601 | 0.416 | −0.032 | 0.383 | −0.032 | 0.040 | 0.08 | 0.03 | 0.03 |
| 600 | 0.602 | 0.417 | −0.029 | 0.382 | −0.029 | 0.041 | 0.09 | 0.03 | 0.03 |
| 520 | 0.603 | 0.417 | −0.025 | 0.382 | −0.025 | 0.043 | 0.09 | 0.03 | 0.03 |
| 450 | 0.605 | 0.417 | −0.023 | 0.383 | −0.023 | 0.045 | 0.10 | 0.03 | 0.03 |
| 390 | 0.606 | 0.417 | −0.021 | 0.383 | −0.021 | 0.047 | 0.11 | 0.03 | 0.03 |
| 340 | 0.607 | 0.417 | −0.021 | 0.383 | −0.021 | 0.048 | 0.12 | 0.03 | 0.03 |
| 300 | 0.608 | 0.417 | −0.021 | 0.383 | −0.021 | 0.048 | 0.12 | 0.03 | 0.03 |
| 260 | 0.608 | 0.417 | −0.021 | 0.383 | −0.021 | 0.049 | 0.13 | 0.03 | 0.03 |
| 225 | 0.608 | 0.417 | −0.021 | 0.383 | −0.021 | 0.049 | 0.13 | 0.03 | 0.03 |
| 195 | 0.609 | 0.417 | −0.021 | 0.383 | −0.021 | 0.049 | 0.13 | 0.03 | 0.03 |
| 170 | 0.609 | 0.417 | −0.021 | 0.383 | −0.021 | 0.049 | 0.13 | 0.03 | 0.03 |
| 145 | 0.609 | 0.417 | −0.021 | 0.383 | −0.021 | 0.049 | 0.13 | 0.03 | 0.03 |
| 125 | 0.609 | 0.417 | −0.021 | 0.383 | −0.021 | 0.049 | 0.13 | 0.03 | 0.03 |
| 105 | 0.609 | 0.417 | −0.021 | 0.383 | −0.021 | 0.049 | 0.13 | 0.03 | 0.03 |
| 90 | 0.609 | 0.417 | −0.021 | 0.383 | −0.021 | 0.049 | 0.13 | 0.03 | 0.03 |
| 75 | 0.609 | 0.417 | −0.021 | 0.383 | −0.021 | 0.049 | 0.13 | 0.03 | 0.03 |
| 62 | 0.609 | 0.417 | −0.021 | 0.383 | −0.021 | 0.049 | 0.13 | 0.03 | 0.03 |
| 50 | 0.609 | 0.417 | −0.021 | 0.383 | −0.021 | 0.049 | 0.13 | 0.03 | 0.03 |
| 40 | 0.609 | 0.417 | −0.021 | 0.383 | −0.021 | 0.049 | 0.13 | 0.03 | 0.03 |

Order of Ca/Sm in those boxes. α is the Warren–Cowley parameter of a shell, with its number of neighbours: negative where unlike neighbours are commoner than by chance. The strongest wave's share of the occupations' variance, and the correlation beyond a quarter of the box along each axis (a root mean square), are near 0 without long-range order. Both leave out the order that comes from each element's preference for kinds of site, which the next table has, so they are also 0 in a crystal that is fully ordered in that way
| T (K) | α at 3.38 Å (0.167) | α at 3.64 Å (0.167) | α at 4.25 Å (9.33) | α at 5.09 Å (0.333) | α at 5.21 Å (0.333) | Strongest wave | Far along a | Far along b | Far along c |
| --- | --- | --- | --- | --- | --- | --- | --- | --- | --- |
| 40000 | 0.032 | −0.038 | −0.015 | 0.128 | 0.125 | 0.047 | 0.04 | 0.04 | 0.04 |
| 16000 | 0.035 | −0.052 | −0.028 | 0.275 | 0.280 | 0.047 | 0.04 | 0.04 | 0.04 |
| 9000 | 0.010 | −0.062 | −0.036 | 0.388 | 0.389 | 0.047 | 0.04 | 0.04 | 0.04 |
| 6000 | −0.031 | −0.080 | −0.041 | 0.502 | 0.499 | 0.047 | 0.04 | 0.04 | 0.04 |
| 4000 | −0.144 | −0.099 | −0.042 | 0.628 | 0.628 | 0.047 | 0.04 | 0.04 | 0.04 |
| 3104 | −0.275 | −0.107 | −0.038 | 0.735 | 0.736 | 0.047 | 0.04 | 0.04 | 0.04 |
| 3000 | −0.294 | −0.123 | −0.038 | 0.758 | 0.757 | 0.047 | 0.04 | 0.04 | 0.04 |
| 2866 | −0.331 | −0.111 | −0.037 | 0.776 | 0.775 | 0.047 | 0.04 | 0.04 | 0.04 |
| 2746 | −0.359 | −0.121 | −0.036 | 0.796 | 0.796 | 0.047 | 0.04 | 0.04 | 0.04 |
| 2627 | −0.382 | −0.126 | −0.034 | 0.812 | 0.811 | 0.047 | 0.04 | 0.04 | 0.04 |
| 2507 | −0.414 | −0.137 | −0.032 | 0.831 | 0.830 | 0.047 | 0.04 | 0.04 | 0.04 |
| 2400 | −0.444 | −0.139 | −0.030 | 0.848 | 0.848 | 0.047 | 0.04 | 0.04 | 0.04 |
| 2269 | −0.486 | −0.155 | −0.028 | 0.870 | 0.870 | 0.047 | 0.04 | 0.04 | 0.04 |
| 2149 | −0.524 | −0.157 | −0.024 | 0.887 | 0.887 | 0.047 | 0.04 | 0.04 | 0.04 |
| 2000 | −0.575 | −0.180 | −0.020 | 0.908 | 0.908 | 0.047 | 0.04 | 0.04 | 0.04 |
| 1910 | −0.611 | −0.179 | −0.017 | 0.924 | 0.924 | 0.047 | 0.04 | 0.04 | 0.04 |
| 1700 | −0.690 | −0.212 | −0.008 | 0.948 | 0.948 | 0.048 | 0.04 | 0.04 | 0.04 |
| 1450 | −0.784 | −0.259 | 0.005 | 0.975 | 0.975 | 0.049 | 0.04 | 0.04 | 0.04 |
| 1200 | −0.898 | −0.293 | 0.024 | 0.988 | 0.989 | 0.056 | 0.05 | 0.05 | 0.05 |
| 1050 | −0.984 | −0.290 | 0.034 | 0.995 | 0.995 | 0.067 | 0.08 | 0.05 | 0.06 |
| 900 | −1.066 | −0.321 | 0.051 | 0.998 | 0.998 | 0.080 | 0.12 | 0.06 | 0.07 |
| 780 | −1.171 | −0.220 | 0.053 | 0.999 | 0.999 | 0.095 | 0.16 | 0.06 | 0.06 |
| 680 | −1.195 | −0.251 | 0.066 | 1.000 | 1.000 | 0.116 | 0.22 | 0.08 | 0.08 |
| 600 | −1.231 | −0.230 | 0.076 | 1.000 | 1.000 | 0.128 | 0.26 | 0.09 | 0.09 |
| 520 | −1.253 | −0.223 | 0.085 | 1.000 | 1.000 | 0.138 | 0.29 | 0.10 | 0.10 |
| 450 | −1.246 | −0.245 | 0.101 | 1.000 | 1.000 | 0.152 | 0.35 | 0.09 | 0.10 |
| 390 | −1.231 | −0.262 | 0.110 | 1.000 | 1.000 | 0.162 | 0.37 | 0.10 | 0.11 |
| 340 | −1.191 | −0.257 | 0.119 | 1.000 | 1.000 | 0.169 | 0.41 | 0.11 | 0.11 |
| 300 | −1.153 | −0.278 | 0.121 | 1.000 | 1.000 | 0.172 | 0.44 | 0.11 | 0.10 |
| 260 | −1.113 | −0.311 | 0.122 | 1.000 | 1.000 | 0.179 | 0.46 | 0.12 | 0.10 |
| 225 | −1.082 | −0.327 | 0.122 | 1.000 | 1.000 | 0.179 | 0.47 | 0.12 | 0.09 |
| 195 | −1.065 | −0.338 | 0.122 | 1.000 | 1.000 | 0.183 | 0.48 | 0.12 | 0.09 |
| 170 | −1.056 | −0.344 | 0.123 | 1.000 | 1.000 | 0.183 | 0.48 | 0.12 | 0.10 |
| 145 | −1.053 | −0.344 | 0.123 | 1.000 | 1.000 | 0.184 | 0.48 | 0.12 | 0.10 |
| 125 | −1.054 | −0.344 | 0.123 | 1.000 | 1.000 | 0.183 | 0.48 | 0.12 | 0.10 |
| 105 | −1.052 | −0.344 | 0.123 | 1.000 | 1.000 | 0.183 | 0.48 | 0.12 | 0.10 |
| 90 | −1.053 | −0.344 | 0.124 | 1.000 | 1.000 | 0.184 | 0.48 | 0.12 | 0.10 |
| 75 | −1.053 | −0.344 | 0.124 | 1.000 | 1.000 | 0.184 | 0.48 | 0.12 | 0.10 |
| 62 | −1.053 | −0.344 | 0.124 | 1.000 | 1.000 | 0.184 | 0.48 | 0.12 | 0.10 |
| 50 | −1.053 | −0.344 | 0.124 | 1.000 | 1.000 | 0.184 | 0.48 | 0.12 | 0.10 |
| 40 | −1.053 | −0.344 | 0.123 | 1.000 | 1.000 | 0.184 | 0.48 | 0.12 | 0.10 |

The three sizes side by side, as 4×2×1 / 6×4×1 / 6×6×2 cells, with about 2667 / 2016 / 250 kept sweeps at each temperature. A larger box whose energy stays above a smaller one's may have fallen out of equilibrium, and its entropy is then too high
| T (K) | Energy (meV/atom) | Heat capacity (k per shared site) | Strongest wave of P/Po |
| --- | --- | --- | --- |
| 40000 | 102.83 / 102.76 / 102.91 | 0.00 / 0.00 / 0.00 | 0.29 / 0.12 / 0.05 |
| 16000 | 80.73 / 80.71 / 80.90 | 0.02 / 0.02 / 0.03 | 0.28 / 0.12 / 0.04 |
| 9000 | 56.75 / 57.19 / 57.33 | 0.06 / 0.06 / 0.06 | 0.26 / 0.11 / 0.04 |
| 6000 | 35.29 / 35.31 / 35.39 | 0.11 / 0.11 / 0.11 | 0.23 / 0.10 / 0.04 |
| 4000 | 11.55 / 11.59 / 11.68 | 0.17 / 0.17 / 0.17 | 0.19 / 0.08 / 0.03 |
| 3104 | −2.98 / −2.88 / −2.75 | 0.20 / 0.20 / 0.20 | 0.16 / 0.07 / 0.03 |
| 3000 | −4.96 / −4.63 / −4.60 | 0.21 / 0.21 / 0.20 | 0.15 / 0.07 / 0.03 |
| 2866 | −7.26 / −7.03 / −6.96 | 0.21 / 0.21 / 0.21 | 0.14 / 0.06 / 0.02 |
| 2746 | −9.31 / −9.08 / −9.10 | 0.21 / 0.21 / 0.21 | 0.14 / 0.06 / 0.02 |
| 2627 | −11.71 / −11.28 / −11.21 | 0.21 / 0.21 / 0.21 | 0.13 / 0.06 / 0.02 |
| 2507 | −13.64 / −13.50 / −13.40 | 0.21 / 0.21 / 0.21 | 0.13 / 0.06 / 0.02 |
| 2400 | −15.62 / −15.41 / −15.44 | 0.21 / 0.21 / 0.21 | 0.12 / 0.06 / 0.02 |
| 2269 | −17.90 / −17.83 / −17.81 | 0.21 / 0.21 / 0.21 | 0.12 / 0.05 / 0.02 |
| 2149 | −20.08 / −20.03 / −20.02 | 0.21 / 0.21 / 0.21 | 0.11 / 0.05 / 0.02 |
| 2000 | −22.88 / −22.66 / −22.63 | 0.20 / 0.21 / 0.20 | 0.11 / 0.05 / 0.02 |
| 1910 | −24.30 / −24.29 / −24.25 | 0.20 / 0.20 / 0.20 | 0.10 / 0.05 / 0.02 |
| 1700 | −27.84 / −27.92 / −27.84 | 0.20 / 0.19 / 0.19 | 0.09 / 0.05 / 0.02 |
| 1450 | −32.12 / −31.91 / −31.94 | 0.18 / 0.18 / 0.17 | 0.08 / 0.04 / 0.02 |
| 1200 | −35.84 / −35.82 / −35.98 | 0.19 / 0.17 / 0.18 | 0.08 / 0.05 / 0.02 |
| 1050 | −38.43 / −38.12 / −38.34 | 0.20 / 0.18 / 0.17 | 0.09 / 0.05 / 0.02 |
| 900 | −41.19 / −40.36 / −40.52 | 0.17 / 0.18 / 0.14 | 0.09 / 0.06 / 0.03 |
| 780 | −42.80 / −42.33 / −42.33 | 0.15 / 0.17 / 0.14 | 0.10 / 0.08 / 0.03 |
| 680 | −44.06 / −43.71 / −43.62 | 0.16 / 0.12 / 0.12 | 0.11 / 0.08 / 0.04 |
| 600 | −45.11 / −44.54 / −44.58 | 0.14 / 0.11 / 0.10 | 0.12 / 0.09 / 0.04 |
| 520 | −45.92 / −45.34 / −45.30 | 0.12 / 0.10 / 0.08 | 0.13 / 0.09 / 0.04 |
| 450 | −46.64 / −45.94 / −45.90 | 0.07 / 0.10 / 0.06 | 0.14 / 0.10 / 0.05 |
| 390 | −46.94 / −46.56 / −46.28 | 0.05 / 0.07 / 0.05 | 0.15 / 0.10 / 0.05 |
| 340 | −47.14 / −46.86 / −46.54 | 0.04 / 0.05 / 0.03 | 0.15 / 0.10 / 0.05 |
| 300 | −47.24 / −47.15 / −46.72 | 0.03 / 0.03 / 0.03 | 0.15 / 0.09 / 0.05 |
| 260 | −47.33 / −47.25 / −46.87 | 0.02 / 0.03 / 0.02 | 0.15 / 0.09 / 0.05 |
| 225 | −47.37 / −47.33 / −46.93 | 0.01 / 0.02 / 0.01 | 0.15 / 0.09 / 0.05 |
| 195 | −47.40 / −47.37 / −46.98 | 0.01 / 0.01 / 0.01 | 0.15 / 0.09 / 0.05 |
| 170 | −47.41 / −47.39 / −47.01 | 0.00 / 0.01 / 0.00 | 0.15 / 0.09 / 0.05 |
| 145 | −47.41 / −47.41 / −47.01 | 0.00 / 0.00 / 0.00 | 0.15 / 0.09 / 0.05 |
| 125 | −47.41 / −47.41 / −47.01 | 0.00 / 0.00 / 0.00 | 0.15 / 0.09 / 0.05 |
| 105 | −47.41 / −47.41 / −47.01 | 0.00 / 0.00 / 0.00 | 0.15 / 0.09 / 0.05 |
| 90 | −47.41 / −47.41 / −47.02 | 0.00 / 0.00 / 0.00 | 0.15 / 0.09 / 0.05 |
| 75 | −47.41 / −47.41 / −47.02 | 0.00 / 0.00 / 0.00 | 0.15 / 0.09 / 0.05 |
| 62 | −47.41 / −47.41 / −47.02 | 0.00 / 0.00 / 0.00 | 0.15 / 0.09 / 0.05 |
| 50 | −47.41 / −47.41 / −47.02 | 0.00 / 0.00 / 0.00 | 0.15 / 0.09 / 0.05 |
| 40 | −47.41 / −47.41 / −47.02 | 0.00 / 0.00 / 0.00 | 0.15 / 0.09 / 0.05 |
